# More states and competing phases in DFT: Ba4SnW3O14

DFT here is VASP in r²SCAN+rVV10.

S4, as DFT relaxed it:
Cm; a 8.445, b 11.587, c 14.331, α 90.0, β 107.0, γ 90.0
Ba 2a 0.470 0.000 0.754
Ba 4b 0.359 0.756 0.511
Ba 2a 0.967 0.000 0.784
Ba 2a 0.981 0.000 0.258
Ba 4b 0.370 0.241 0.011
Ba 2a 0.473 0.000 0.283
Sn 2a 0.099 0.000 0.536
Sn 2a 0.649 0.000 0.034
W 4b 0.689 0.750 0.742
W 2a 0.629 0.000 0.542
W 4b 0.694 0.248 0.241
W 2a 0.132 0.000 0.042
O 4b 0.281 0.132 0.823
O 4b 0.742 0.143 0.839
O 4b 0.176 0.856 0.626
O 4b 0.675 0.874 0.651
O 4b 0.586 0.618 0.955
O 2a 0.418 0.000 0.559
O 2a 0.869 0.000 0.573
O 4b 0.471 0.265 0.731
O 4b 0.786 0.132 0.323
O 4b 0.248 0.142 0.337
O 4b 0.686 0.854 0.125
O 4b 0.171 0.875 0.150
O 4b 0.592 0.118 0.456
O 2a 0.909 0.000 0.059
O 2a 0.360 0.000 0.070
O 4b 0.476 0.768 0.230
Ba has 9 to 11 O at 2.60–3.15 Å; Sn has 3 O at 2.09–2.16 Å (and the next at 2.61); W has 5 or 6 O at 1.81–2.09 Å, not counting any longer bonds.

The relaxation of S4 on the coarser k-mesh, printed by the script:
step   energy/eV  volume/Å³  force/(eV/Å)  pressure/GPa  cycles
   1  -869.49627    665.116        0.3079         1.134      13
   2  -869.48603    678.497        0.2678        -0.051      13
   3  -869.53057    670.569        0.0401        -0.033      13
   4  -869.53241    670.413        0.0352        -0.031      13

VASP's OSZICAR for S4, on the final 4×4×2 k-mesh:
       N       E                     dE             d eps       ncg     rms          rms(c)
DAV:   1    -0.869774273156E+03   -0.86977E+03   -0.15044E+01 11664   0.207E+01    0.894E+01
DAV:   2    -0.869533272592E+03    0.24100E+00   -0.15099E+00 12768   0.109E+01    0.628E+01
DAV:   3    -0.869620492533E+03   -0.87220E-01   -0.57354E-01 12184   0.388E+00    0.171E+01
DAV:   4    -0.869544180743E+03    0.76312E-01   -0.16891E-01 12368   0.219E+00    0.146E+00
DAV:   5    -0.869547017911E+03   -0.28372E-02   -0.32991E-02 12880   0.107E+00    0.568E-01
DAV:   6    -0.869546732848E+03    0.28506E-03   -0.44278E-03 12392   0.431E-01    0.265E-01
DAV:   7    -0.869546702083E+03    0.30765E-04   -0.17330E-03 12480   0.262E-01    0.174E-01
DAV:   8    -0.869546656681E+03    0.45402E-04   -0.27142E-04 10568   0.130E-01    0.466E-02
DAV:   9    -0.869546640773E+03    0.15908E-04   -0.13094E-04  9024   0.760E-02    0.426E-02
DAV:  10    -0.869546627334E+03    0.13439E-04   -0.14554E-05  5624   0.499E-02    0.124E-02
DAV:  11    -0.869546623039E+03    0.42947E-05   -0.65939E-06  5488   0.379E-02
   1 F= -.86954662E+03 E0= -.86954662E+03  d E =-.326515E-63

S6, as DFT relaxed it:
Cm; a 8.419, b 11.588, c 7.172, α 90.0, β 106.9, γ 90.0
Ba 2a 0.006 0.000 0.922
Ba 2a 0.535 0.000 0.976
Ba 4b 0.664 0.755 0.463
Sn 2a 0.385 0.000 0.416
W 2a 0.905 0.000 0.404
W 4b 0.268 0.250 0.004
O 4b 0.277 0.132 0.841
O 4b 0.846 0.126 0.186
O 4b 0.560 0.262 0.026
O 4b 0.727 0.859 0.812
O 4b 0.368 0.856 0.235
O 2a 0.676 0.000 0.367
O 2a 0.116 0.000 0.346
O 4b 0.451 0.382 0.576
Ba has 11 O at 2.61–3.20 Å (and the next at 3.62); Sn has 3 O at 2.09–2.17 Å (and the next at 2.58); W has 5 or 6 O at 1.81–2.09 Å (and the next at 2.42).

The relaxation of S6 on the coarser k-mesh, printed by the script:
step   energy/eV  volume/Å³  force/(eV/Å)  pressure/GPa  cycles
   1  -434.73487    332.431        0.3333          1.18      11
   2  -434.72926    339.119        0.2967          0.03      12
   3  -434.75188    334.991        0.0428        -0.023      12
   4  -434.75349    334.758        0.0283         0.001      12

VASP's OSZICAR for S6, on the final 4×4×4 k-mesh:
       N       E                     dE             d eps       ncg     rms          rms(c)
DAV:   1    -0.435165700242E+03   -0.43517E+03   -0.68886E+00  9646   0.155E+01    0.790E+01
DAV:   2    -0.434751703572E+03    0.41400E+00   -0.12721E+00 10422   0.853E+00    0.423E+01
DAV:   3    -0.434779408185E+03   -0.27705E-01   -0.22919E-01 10565   0.505E+00    0.105E+01
DAV:   4    -0.434761733201E+03    0.17675E-01   -0.54968E-02 10171   0.204E+00    0.140E+00
DAV:   5    -0.434762757988E+03   -0.10248E-02   -0.20898E-02 10064   0.895E-01    0.558E-01
DAV:   6    -0.434762462205E+03    0.29578E-03   -0.21771E-03 10339   0.476E-01    0.344E-01
DAV:   7    -0.434762507918E+03   -0.45713E-04   -0.91360E-04 10155   0.193E-01    0.119E-01
DAV:   8    -0.434762438302E+03    0.69616E-04   -0.30105E-04  9424   0.181E-01    0.525E-02
DAV:   9    -0.434762435657E+03    0.26451E-05   -0.62645E-05  8080   0.568E-02
   1 F= -.43476244E+03 E0= -.43476244E+03  d E =-.112465E-37

S7, as DFT relaxed it:
Cc; a 14.321, b 11.628, c 8.417, α 90.0, β 106.8, γ 90.0
Ba 4a 0.034 0.751 0.804
Ba 4a 0.011 0.253 0.808
Ba 4a 0.762 0.492 0.191
Ba 4a 0.262 0.508 0.182
Sn 4a 0.785 0.248 0.461
W 4a 0.793 0.749 0.444
W 4a 0.991 0.501 0.564
W 4a 0.492 0.500 0.511
O 4a 0.071 0.377 0.590
O 4a 0.903 0.873 0.487
O 4a 0.071 0.881 0.104
O 4a 0.898 0.379 0.969
O 4a 0.481 0.518 0.293
O 4a 0.982 0.484 0.274
O 4a 0.090 0.105 0.064
O 4a 0.373 0.601 0.498
O 4a 0.087 0.604 0.565
O 4a 0.875 0.606 0.991
O 4a 0.809 0.247 0.721
O 4a 0.824 0.747 0.673
O 4a 0.207 0.632 0.902
O 4a 0.705 0.632 0.403
Ba has 8 or 10 O at 2.64–3.18 Å; Sn has 3 O at 2.09–2.12 Å (and the next at 2.63); W has 5 or 6 O at 1.81–2.09 Å (and the next at 2.42).

The relaxation of S7 on the coarser k-mesh, printed by the script:
step   energy/eV  volume/Å³  force/(eV/Å)  pressure/GPa  cycles
   1  -869.39116    666.536        0.3303         1.197      11
   2  -869.37761    679.947        0.2811        -0.044      14
   3  -869.42229     672.07         0.067        -0.075      14
   4  -869.42062    671.853        0.0721        -0.157      13
   5  -869.42745    670.887         0.016         0.053      13

VASP's OSZICAR for S7, on the final 3×3×3 k-mesh:
       N       E                     dE             d eps       ncg     rms          rms(c)
DAV:   1    -0.869337143220E+03   -0.86934E+03   -0.11872E+01  7736   0.203E+01    0.811E+01
DAV:   2    -0.869442402743E+03   -0.10526E+00   -0.14531E+00  9208   0.682E+00    0.681E+01
DAV:   3    -0.869602861835E+03   -0.16046E+00   -0.12185E+00  8528   0.784E+00    0.958E+01
DAV:   4    -0.869432836677E+03    0.17003E+00   -0.58709E-01  8848   0.603E+00    0.279E+00
DAV:   5    -0.869440148612E+03   -0.73119E-02   -0.10154E-01  8960   0.132E+00    0.337E-01
DAV:   6    -0.869440048190E+03    0.10042E-03   -0.71805E-03  9096   0.533E-01    0.429E-01
DAV:   7    -0.869439998562E+03    0.49628E-04   -0.13219E-03  8112   0.222E-01    0.238E-01
DAV:   8    -0.869439965994E+03    0.32568E-04   -0.16163E-04  6976   0.980E-02    0.371E-02
DAV:   9    -0.869439945745E+03    0.20249E-04   -0.34624E-05  4536   0.494E-02    0.754E-02
DAV:  10    -0.869439944541E+03    0.12033E-05   -0.95946E-06  4000   0.463E-02
   1 F= -.86943994E+03 E0= -.86943994E+03  d E =-.126748E-10

S8, as DFT relaxed it:
Cm; a 8.398, b 11.628, c 14.341, α 90.0, β 106.6, γ 90.0
Ba 4b 0.624 0.744 0.481
Ba 2a 0.016 0.000 0.234
Ba 2a 0.493 0.000 0.210
Ba 4b 0.635 0.757 0.981
Ba 2a 0.018 0.000 0.732
Ba 2a 0.501 0.000 0.710
Sn 2a 0.836 0.000 0.456
Sn 2a 0.881 0.000 0.959
W 4b 0.286 0.248 0.252
W 2a 0.356 0.000 0.452
W 4b 0.290 0.247 0.754
W 2a 0.358 0.000 0.952
O 4b 0.407 0.118 0.038
O 2a 0.563 0.000 0.418
O 2a 0.126 0.000 0.438
O 4b 0.736 0.873 0.172
O 4b 0.192 0.854 0.156
O 4b 0.288 0.126 0.345
O 4b 0.816 0.145 0.368
O 4b 0.505 0.238 0.262
O 4b 0.410 0.118 0.538
O 2a 0.552 0.000 0.916
O 2a 0.119 0.000 0.938
O 4b 0.740 0.871 0.673
O 4b 0.195 0.855 0.658
O 4b 0.280 0.128 0.846
O 4b 0.827 0.145 0.869
O 4b 0.508 0.232 0.763
Ba has 9 or 10 O at 2.66–3.16 Å (and the next at 3.28); Sn has 3 O at 2.09–2.20 Å (and the next at 2.52); W has 5 or 6 O at 1.81–2.09 Å (and the next at 2.41).

The relaxation of S8 on the coarser k-mesh, printed by the script:
step   energy/eV  volume/Å³  force/(eV/Å)  pressure/GPa  cycles
   1  -869.36691    667.352        0.3257         1.186      12
   2  -869.34197     680.78        0.2842         0.109      12
   3  -869.39576    673.847         0.064         -0.24      13
   4  -869.39938    671.316        0.0964        -0.071      12
   5  -869.40381    670.923        0.0392         0.051      15

VASP's OSZICAR for S8, on the final 4×4×2 k-mesh:
       N       E                     dE             d eps       ncg     rms          rms(c)
DAV:   1    -0.869561902561E+03   -0.86956E+03   -0.14372E+01 11904   0.201E+01    0.920E+01
DAV:   2    -0.869415122881E+03    0.14678E+00   -0.10345E+00 12832   0.951E+00    0.612E+01
DAV:   3    -0.869461948587E+03   -0.46826E-01   -0.50773E-01 12192   0.422E+00    0.838E+00
DAV:   4    -0.869425026188E+03    0.36922E-01   -0.11221E-01 12624   0.213E+00    0.155E+00
DAV:   5    -0.869425550223E+03   -0.52404E-03   -0.25768E-02 12728   0.946E-01    0.498E-01
DAV:   6    -0.869425254710E+03    0.29551E-03   -0.26401E-03 12480   0.430E-01    0.201E-01
DAV:   7    -0.869425284588E+03   -0.29877E-04   -0.17275E-03 12184   0.284E-01    0.107E-01
DAV:   8    -0.869425221353E+03    0.63234E-04   -0.33758E-04 10440   0.145E-01    0.911E-02
DAV:   9    -0.869425217937E+03    0.34167E-05   -0.60425E-05  7184   0.562E-02
   1 F= -.86942522E+03 E0= -.86942522E+03  d E =-.899061E-13

S10, as DFT relaxed it:
P1; a 8.461, b 9.212, c 9.221, α 95.7, β 103.2, γ 103.4
Ba 0.410 0.768 0.737
Ba 0.540 0.280 0.718
Ba 0.310 0.785 0.218
Ba 0.651 0.270 0.249
Ba 0.909 0.756 0.747
Ba 0.054 0.264 0.742
Ba 0.793 0.756 0.240
Ba 0.170 0.256 0.229
Sn 0.054 0.540 0.467
Sn 0.760 0.035 0.966
W 0.186 0.995 0.507
W 0.938 0.489 0.017
W 0.284 0.042 0.956
W 0.529 0.548 0.462
W 0.697 0.992 0.510
W 0.443 0.497 0.005
O 0.907 0.970 0.536
O 0.155 0.493 0.037
O 0.649 0.472 0.004
O 0.399 0.998 0.505
O 0.575 0.781 0.471
O 0.736 0.196 0.550
O 0.332 0.480 0.806
O 0.700 0.982 0.729
O 0.496 0.705 0.028
O 0.342 0.282 0.991
O 0.642 0.987 0.307
O 0.468 0.518 0.221
O 0.346 0.067 0.160
O 0.747 0.575 0.444
O 0.471 0.343 0.434
O 0.298 0.566 0.428
O 0.586 0.580 0.665
O 0.064 0.059 0.933
O 0.514 0.075 0.937
O 0.229 0.837 0.922
O 0.951 0.689 0.036
O 0.856 0.268 0.017
O 0.946 0.501 0.238
O 0.086 0.946 0.306
O 0.110 0.776 0.531
O 0.182 0.192 0.511
O 0.235 0.039 0.727
O 0.867 0.455 0.813
Ba has 9 to 11 O at 2.58–3.18 Å; Sn has 3 O at 2.06–2.16 Å (and the next at 2.62); W has 5 or 6 O at 1.80–2.14 Å (and the next at 2.39).

The relaxation of S10 on the coarser k-mesh, printed by the script:
step   energy/eV  volume/Å³  force/(eV/Å)  pressure/GPa  cycles
   1  -869.36795    666.907        0.3623         1.165      12
   2  -869.34864    680.183        0.3089         0.043      12
   3  -869.39328    674.256        0.0913        -0.302      14
   4  -869.39969    672.766        0.0816         -0.15      13
   5  -869.40387    671.642        0.0282         0.059      13

VASP's OSZICAR for S10, on the final 3×3×3 k-mesh:
       N       E                     dE             d eps       ncg     rms          rms(c)
DAV:   1    -0.869559134422E+03   -0.86956E+03   -0.14402E+01 11872   0.203E+01    0.923E+01
DAV:   2    -0.869406894394E+03    0.15224E+00   -0.10631E+00 12824   0.983E+00    0.617E+01
DAV:   3    -0.869449786499E+03   -0.42892E-01   -0.53835E-01 12080   0.484E+00    0.860E+00
DAV:   4    -0.869413111479E+03    0.36675E-01   -0.12291E-01 12600   0.238E+00    0.162E+00
DAV:   5    -0.869413601883E+03   -0.49040E-03   -0.30991E-02 12736   0.104E+00    0.497E-01
DAV:   6    -0.869413284494E+03    0.31739E-03   -0.31350E-03 12200   0.471E-01    0.211E-01
DAV:   7    -0.869413324737E+03   -0.40243E-04   -0.17851E-03 12144   0.280E-01    0.868E-02
DAV:   8    -0.869413270555E+03    0.54181E-04   -0.33270E-04 10408   0.141E-01    0.734E-02
DAV:   9    -0.869413262076E+03    0.84787E-05   -0.61254E-05  7384   0.641E-02
   1 F= -.86941326E+03 E0= -.86941326E+03  d E =-.494736E-15

S11, as DFT relaxed it:
P1; a 7.158, b 7.194, c 13.932, α 101.1, β 98.5, γ 100.3
Ba 0.583 0.946 0.949
Ba 0.864 0.692 0.706
Ba 0.152 0.356 0.912
Ba 0.394 0.142 0.647
Ba 0.064 0.438 0.441
Ba 0.269 0.154 0.211
Ba 0.611 0.877 0.428
Ba 0.809 0.603 0.151
Sn 0.342 0.635 0.690
Sn 0.741 0.107 0.225
W 0.888 0.177 0.654
W 0.651 0.424 0.892
W 0.073 0.871 0.961
W 0.312 0.641 0.191
W 0.108 0.931 0.408
W 0.560 0.391 0.460
O 0.279 0.070 0.019
O 0.437 0.477 0.569
O 0.216 0.737 0.881
O 0.251 0.831 0.292
O 0.074 0.071 0.710
O 0.797 0.321 0.978
O 0.711 0.256 0.556
O 0.534 0.525 0.775
O 0.089 0.413 0.651
O 0.872 0.621 0.899
O 0.468 0.197 0.843
O 0.705 0.951 0.627
O 0.811 0.297 0.763
O 0.537 0.559 0.977
O 0.767 0.590 0.502
O 0.940 0.985 0.880
O 0.661 0.238 0.359
O 0.422 0.497 0.374
O 0.564 0.841 0.219
O 0.252 0.817 0.489
O 0.937 0.899 0.066
O 0.986 0.076 0.309
O 0.206 0.683 0.075
O 0.334 0.154 0.433
O 0.915 0.723 0.353
O 0.457 0.463 0.166
O 0.114 0.463 0.211
O 0.996 0.057 0.506
Ba has 7 to 11 O at 2.58–3.16 Å; Sn has 3 O at 2.04–2.13 Å; W has 5 or 6 O at 1.78–2.12 Å (and the next at 2.36).

The relaxation of S11 on the coarser k-mesh, printed by the script:
step   energy/eV  volume/Å³  force/(eV/Å)  pressure/GPa  cycles
   1  -869.31554    676.125        0.3316         1.127      13
   2  -869.28206    689.716        0.3188         0.025      12
   3  -869.33934    682.932        0.1018        -0.276      16
   4  -869.33837    680.281        0.1199        -0.148      13
   5   -869.3459    680.105        0.0379         0.092      13

VASP's OSZICAR for S11, on the final 4×4×2 k-mesh:
       N       E                     dE             d eps       ncg     rms          rms(c)
DAV:   1    -0.869463088580E+03   -0.86946E+03   -0.14114E+01 17016   0.199E+01    0.917E+01
DAV:   2    -0.869352717772E+03    0.11037E+00   -0.10435E+00 18344   0.895E+00    0.619E+01
DAV:   3    -0.869378357988E+03   -0.25640E-01   -0.52629E-01 17432   0.532E+00    0.979E+00
DAV:   4    -0.869350701419E+03    0.27657E-01   -0.14601E-01 17800   0.271E+00    0.223E+00
DAV:   5    -0.869351103361E+03   -0.40194E-03   -0.28516E-02 18160   0.928E-01    0.670E-01
DAV:   6    -0.869350821102E+03    0.28226E-03   -0.29429E-03 17952   0.434E-01    0.263E-01
DAV:   7    -0.869350733141E+03    0.87960E-04   -0.17026E-03 17720   0.285E-01    0.116E-01
DAV:   8    -0.869350647850E+03    0.85291E-04   -0.63226E-04 16160   0.159E-01    0.134E-01
DAV:   9    -0.869350640987E+03    0.68627E-05   -0.12536E-04 13464   0.826E-02
   1 F= -.86935064E+03 E0= -.86935064E+03  d E =-.628797E-19

SnO, as DFT relaxed it:
P4/nmm (origin choice 1); a 3.799, b 3.799, c 4.788, α 90.0, β 90.0, γ 90.0
Sn 2c 0.000 0.500 0.240
O 2a 0.500 0.500 0.000
Sn has 4 O at 2.22 Å.

The relaxation of SnO on the coarser k-mesh, printed by the script:
step  energy/eV  volume/Å³  force/(eV/Å)  pressure/GPa  cycles
   1  -65.83382     72.066        0.0742        -1.022      11
   2  -65.84218     70.632        0.0673        -0.401      12
   3  -65.84531     68.725        0.0149         0.218      12
   4  -65.84552     69.125        0.0035         0.001      12

VASP's OSZICAR for SnO, on the final 6×6×5 k-mesh:
       N       E                     dE             d eps       ncg     rms          rms(c)
DAV:   1    -0.658353392917E+02   -0.65835E+02   -0.11256E+00  4432   0.157E+01    0.975E-01
DAV:   2    -0.658415168372E+02   -0.61775E-02   -0.51910E-02  4096   0.167E+00    0.661E-01
DAV:   3    -0.658473968001E+02   -0.58800E-02   -0.17472E-02  3952   0.863E-01    0.191E-01
DAV:   4    -0.658477491222E+02   -0.35232E-03   -0.22285E-03  4688   0.308E-01    0.514E-02
DAV:   5    -0.658476637925E+02    0.85330E-04   -0.14017E-04  3824   0.171E-01    0.175E-02
DAV:   6    -0.658476403428E+02    0.23450E-04   -0.19317E-05  4736   0.395E-02    0.125E-02
DAV:   7    -0.658475743525E+02    0.65990E-04   -0.21989E-05  3824   0.328E-02    0.446E-03
DAV:   8    -0.658475867067E+02   -0.12354E-04   -0.12115E-06  3472   0.986E-03    0.109E-03
DAV:   9    -0.658475854841E+02    0.12226E-05   -0.15871E-07  2640   0.536E-03    0.529E-04
DAV:  10    -0.658475856273E+02   -0.14314E-06   -0.83476E-08  2720   0.489E-03
   1 F= -.65847586E+02 E0= -.65847547E+02  d E =-.764038E-04

Ba5SnW4O18, as DFT relaxed it:
P1; a 7.855, b 10.178, c 11.542, α 81.2, β 72.7, γ 76.8
Ba 0.787 0.498 0.747
Ba 0.041 0.974 0.497
Ba 0.085 0.123 0.839
Ba 0.969 0.893 0.162
Ba 0.748 0.345 0.400
Ba 0.331 0.573 0.609
Ba 0.286 0.482 0.247
Ba 0.539 0.979 0.999
Ba 0.498 0.907 0.626
Ba 0.861 0.568 0.080
Sn 0.470 0.114 0.317
Sn 0.363 0.356 0.893
W 0.942 0.796 0.799
W 0.155 0.174 0.204
W 0.884 0.669 0.445
W 0.157 0.300 0.542
W 0.444 0.773 0.299
W 0.675 0.169 0.708
W 0.376 0.691 0.946
W 0.670 0.290 0.042
O 0.762 0.791 0.733
O 0.189 0.212 0.374
O 0.063 0.675 0.510
O 0.003 0.441 0.472
O 0.934 0.627 0.291
O 0.134 0.369 0.682
O 0.147 0.841 0.697
O 0.890 0.251 0.638
O 0.386 0.828 0.450
O 0.958 0.107 0.293
O 0.016 0.617 0.824
O 0.050 0.350 0.188
O 0.807 0.849 0.422
O 0.233 0.119 0.588
O 0.829 0.022 0.768
O 0.692 0.119 0.561
O 0.681 0.620 0.547
O 0.370 0.355 0.463
O 0.261 0.761 0.241
O 0.612 0.224 0.901
O 0.568 0.692 0.000
O 0.494 0.450 0.987
O 0.432 0.637 0.796
O 0.652 0.364 0.180
O 0.645 0.820 0.193
O 0.414 0.226 0.151
O 0.890 0.839 0.953
O 0.463 0.102 0.781
O 0.526 0.595 0.332
O 0.542 0.356 0.707
O 0.292 0.869 0.923
O 0.774 0.114 0.069
O 0.327 0.998 0.256
O 0.182 0.114 0.060
O 0.181 0.638 0.054
O 0.868 0.351 0.947
Ba has 8 to 11 O at 2.62–3.21 Å (and the next at 3.28); Sn has 3 O at 2.12–2.19 Å; W has 4 to 6 O at 1.79–2.15 Å (and the next at 2.19).

The relaxation of Ba5SnW4O18 on the coarser k-mesh, printed by the script:
step    energy/eV  volume/Å³  force/(eV/Å)  pressure/GPa  cycles
   1  -1112.36268    848.059         0.317         1.095      11
   2  -1112.32668    865.133        0.3416        -0.262      14
   3  -1112.38441    856.057        0.0903         -0.28      15
   4  -1112.38952    854.536        0.0832        -0.166      13
   5  -1112.39271      853.5        0.0507         0.044      13
   6   -1112.3928    853.573         0.076         0.044      12
   7  -1112.39443    854.266        0.0169        -0.032      13

VASP's OSZICAR for Ba5SnW4O18, on the final 3×3×2 k-mesh:
       N       E                     dE             d eps       ncg     rms          rms(c)
DAV:   1    -0.111510340858E+04   -0.11151E+04   -0.19880E+01 10350   0.183E+01    0.131E+02
DAV:   2    -0.111231846772E+04    0.27849E+01   -0.73140E+00 11115   0.151E+01    0.625E+01
DAV:   3    -0.111246280511E+04   -0.14434E+00   -0.10858E+00 11385   0.522E+00    0.237E+01
DAV:   4    -0.111236955543E+04    0.93250E-01   -0.22737E-01 11220   0.215E+00    0.252E+00
DAV:   5    -0.111237536947E+04   -0.58140E-02   -0.53921E-02 11280   0.795E-01    0.124E+00
DAV:   6    -0.111237541332E+04   -0.43851E-04   -0.51418E-03 11445   0.322E-01    0.417E-01
DAV:   7    -0.111237528986E+04    0.12347E-03   -0.87510E-04 10965   0.128E-01    0.126E-01
DAV:   8    -0.111237525388E+04    0.35981E-04   -0.21863E-04  9750   0.636E-02    0.442E-02
DAV:   9    -0.111237524266E+04    0.11213E-04   -0.17300E-05  5175   0.379E-02
   1 F= -.11123752E+04 E0= -.11123752E+04  d E =-.317422E-56

Ba3SnW2O10, as DFT relaxed it:
P-1; a 5.875, b 7.762, c 11.935, α 93.4, β 101.3, γ 111.0
Ba 2i 0.672 0.781 0.516
Ba 2i 0.978 0.109 0.831
Ba 2i 0.663 0.294 0.035
Sn 2i 0.991 0.550 0.360
W 2i 0.285 0.421 0.192
W 2i 0.333 0.901 0.698
O 2i 0.078 0.710 0.758
O 2i 0.338 0.523 0.353
O 2i 0.827 0.312 0.442
O 2i 0.568 0.753 0.742
O 2i 0.882 0.426 0.862
O 2i 0.563 0.558 0.146
O 2i 0.457 0.023 0.847
O 2i 0.876 0.766 0.936
O 2i 0.880 0.985 0.355
O 2i 0.580 0.039 0.631
Ba has 8 or 9 O at 2.62–3.13 Å (and the next at 3.21); Sn has 4 O at 2.14–2.40 Å; W has 5 or 6 O at 1.81–2.11 Å (and the next at 2.23), not counting longer bonds.

The relaxation of Ba3SnW2O10 on the coarser k-mesh, printed by the script:
step   energy/eV  volume/Å³  force/(eV/Å)  pressure/GPa  cycles
   1  -628.47587    489.077        0.2572         1.275      12
   2  -628.47254    498.919        0.2316        -0.105      15
   3  -628.49859    494.598        0.0631        -0.169      13
   4  -628.49739    493.615        0.0668        -0.064      15
   5   -628.5025    493.323        0.0167         0.064      13

VASP's OSZICAR for Ba3SnW2O10, on the final 5×3×2 k-mesh:
       N       E                     dE             d eps       ncg     rms          rms(c)
DAV:   1    -0.628655589361E+03   -0.62866E+03   -0.10741E+01  9832   0.205E+01    0.694E+01
DAV:   2    -0.628487905410E+03    0.16768E+00   -0.11604E+00 10880   0.104E+01    0.530E+01
DAV:   3    -0.628602018698E+03   -0.11411E+00   -0.60899E-01 10160   0.374E+00    0.299E+01
DAV:   4    -0.628494092601E+03    0.10793E+00   -0.23726E-01 10424   0.260E+00    0.617E-01
DAV:   5    -0.628499336717E+03   -0.52441E-02   -0.47881E-02 10648   0.129E+00    0.598E-01
DAV:   6    -0.628499227176E+03    0.10954E-03   -0.53948E-03 10728   0.531E-01    0.311E-01
DAV:   7    -0.628499131499E+03    0.95677E-04   -0.24104E-03 10440   0.394E-01    0.300E-01
DAV:   8    -0.628499035622E+03    0.95877E-04   -0.45129E-04  9712   0.183E-01    0.217E-01
DAV:   9    -0.628498951184E+03    0.84438E-04   -0.34094E-04  7936   0.131E-01    0.473E-02
DAV:  10    -0.628498935867E+03    0.15317E-04   -0.51841E-05  6536   0.625E-02    0.210E-02
DAV:  11    -0.628498927146E+03    0.87211E-05   -0.72568E-06  4736   0.414E-02
   1 F= -.62849893E+03 E0= -.62849893E+03  d E =-.129224E-10

SnO2, as DFT relaxed it:
P42/mnm; a 4.747, b 4.747, c 3.201, α 90.0, β 90.0, γ 90.0
Sn 2a 0.500 0.500 0.500
O 4f 0.194 0.806 0.500
Sn has 6 O at 2.05–2.06 Å.

The relaxation of SnO2 on the coarser k-mesh, printed by the script:
step  energy/eV  volume/Å³  force/(eV/Å)  pressure/GPa  cycles
   1  -83.33598     72.544         0.046        -0.988       8
   2  -83.33777      72.13        0.0026         0.104       9

VASP's OSZICAR for SnO2, on the final 7×5×5 k-mesh:
       N       E                     dE             d eps       ncg     rms          rms(c)
DAV:   1    -0.833416148741E+02   -0.83342E+02   -0.18759E+00  4016   0.265E+01    0.229E+00
DAV:   2    -0.833385747017E+02    0.30402E-02   -0.94885E-02  3664   0.938E+00    0.171E+00
DAV:   3    -0.833402067233E+02   -0.16320E-02   -0.10046E-02  3616   0.102E+00    0.632E-01
DAV:   4    -0.833404469139E+02   -0.24019E-03   -0.78772E-04  3856   0.850E-01    0.641E-02
DAV:   5    -0.833404718784E+02   -0.24964E-04   -0.13516E-04  3952   0.106E-01    0.181E-02
DAV:   6    -0.833404690426E+02    0.28358E-05   -0.40354E-06  3344   0.113E-01    0.560E-03
DAV:   7    -0.833404681976E+02    0.84496E-06   -0.51600E-07  2208   0.148E-02
   1 F= -.83340468E+02 E0= -.83340468E+02  d E =-.139619E-38

Sn3O4, as DFT relaxed it:
P42/mbc; a 8.630, b 8.630, c 6.207, α 90.0, β 90.0, γ 90.0
Sn 8h 0.164 0.853 0.500
Sn 4d 0.000 0.500 0.750
O 8h 0.874 0.400 0.500
O 8g 0.169 0.331 0.750
Sn has 3 or 6 O at 2.06–2.21 Å (and the next at 2.79).

The relaxation of Sn3O4 on the coarser k-mesh, printed by the script:
step   energy/eV  volume/Å³  force/(eV/Å)  pressure/GPa  cycles
   1  -429.27865    470.128        0.0799        -1.089      13
   2  -429.30535    460.787        0.0874         0.071      12
   3  -429.31248    462.206        0.0146         0.101      17

VASP's OSZICAR for Sn3O4, on the final 4×3×3 k-mesh:
       N       E                     dE             d eps       ncg     rms          rms(c)
DAV:   1    -0.429235245457E+03   -0.42924E+03   -0.63510E+00  5392   0.311E+01    0.362E+00
DAV:   2    -0.429329992529E+03   -0.94747E-01   -0.85028E-01  5776   0.723E+00    0.270E+00
DAV:   3    -0.429375317930E+03   -0.45325E-01   -0.26425E-01  5792   0.403E+00    0.467E-01
DAV:   4    -0.429372182336E+03    0.31356E-02   -0.34658E-02  5608   0.305E+00    0.514E-01
DAV:   5    -0.429371943783E+03    0.23855E-03   -0.11037E-02  5344   0.825E-01    0.145E-01
DAV:   6    -0.429372296533E+03   -0.35275E-03   -0.16576E-03  5576   0.686E-01    0.181E-01
DAV:   7    -0.429371891862E+03    0.40467E-03   -0.56274E-04  5128   0.191E-01    0.631E-02
DAV:   8    -0.429371720018E+03    0.17184E-03   -0.69356E-05  3240   0.146E-01    0.180E-02
DAV:   9    -0.429371675233E+03    0.44785E-04   -0.26071E-05  2848   0.553E-02    0.440E-03
DAV:  10    -0.429371670867E+03    0.43659E-05   -0.66575E-06  2256   0.414E-02
   1 F= -.42937167E+03 E0= -.42937167E+03  d E =-.185129E-20

Sn5O6, as DFT relaxed it:
P21/c; a 13.535, b 4.829, c 5.796, α 90.0, β 92.7, γ 90.0
Sn 4e 0.599 0.003 0.181
Sn 4e 0.804 0.998 0.650
Sn 2a 0.000 0.500 0.500
O 4e 0.861 0.180 0.961
O 4e 0.057 0.197 0.293
O 4e 0.456 0.319 0.628
Sn has 3 or 6 O at 2.07–2.13 Å.

The relaxation of Sn5O6 on the coarser k-mesh, printed by the script:
step   energy/eV  volume/Å³  force/(eV/Å)  pressure/GPa  cycles
   1  -346.42145    394.015         0.133        -0.483      14
   2  -346.44874    386.171        0.1349         0.015      13
   3  -346.47065    377.886        0.0748         0.361      12
   4  -346.47471     377.45        0.0177         0.098      13
   5  -346.47595    378.392        0.0134        -0.027      15

VASP's OSZICAR for Sn5O6, on the final 5×4×2 k-mesh:
       N       E                     dE             d eps       ncg     rms          rms(c)
DAV:   1    -0.348815739119E+03   -0.34882E+03   -0.20605E+01  8528   0.791E+01    0.973E+00
DAV:   2    -0.346355166428E+03    0.24606E+01   -0.62438E+00  8824   0.671E+01    0.228E+00
DAV:   3    -0.346490162902E+03   -0.13500E+00   -0.24110E+00  9032   0.134E+01    0.171E+00
DAV:   4    -0.346491128746E+03   -0.96584E-03   -0.20623E-01  8960   0.713E+00    0.154E+00
DAV:   5    -0.346494014844E+03   -0.28861E-02   -0.31993E-02  9528   0.225E+00    0.841E-01
DAV:   6    -0.346494483428E+03   -0.46858E-03   -0.26017E-02  9376   0.344E+00    0.160E-01
DAV:   7    -0.346494712206E+03   -0.22878E-03   -0.54766E-03  9152   0.102E+00    0.257E-01
DAV:   8    -0.346494741647E+03   -0.29441E-04   -0.30934E-04  8504   0.225E-01    0.238E-01
DAV:   9    -0.346494641511E+03    0.10014E-03   -0.12833E-04  6928   0.349E-01    0.216E-01
DAV:  10    -0.346494243406E+03    0.39810E-03   -0.53371E-04  9192   0.640E-01    0.781E-02
DAV:  11    -0.346494147558E+03    0.95847E-04   -0.14541E-04  8296   0.265E-01    0.506E-02
DAV:  12    -0.346494171192E+03   -0.23633E-04   -0.22060E-05  4448   0.125E-01    0.346E-02
DAV:  13    -0.346494232175E+03   -0.60983E-04   -0.13450E-04  6544   0.236E-01    0.916E-03
DAV:  14    -0.346494237989E+03   -0.58143E-05   -0.12313E-05  3800   0.728E-02
   1 F= -.34649424E+03 E0= -.34649424E+03  d E =-.204078E-15

Ba2SnO4, as DFT relaxed it:
I4/mmm; a 4.144, b 4.144, c 13.274, α 90.0, β 90.0, γ 90.0
Ba 4e 0.000 0.000 0.646
Sn 2a 0.000 0.000 0.000
O 4e 0.000 0.000 0.844
O 4c 0.000 0.500 0.000
Ba has 9 O at 2.63–2.93 Å; Sn has 6 O at 2.07 Å.

The relaxation of Ba2SnO4 on the coarser k-mesh, printed by the script:
step   energy/eV  volume/Å³  force/(eV/Å)  pressure/GPa  cycles
   1  -120.91309    115.098        0.0099        -1.096      11
   2  -120.91695     113.99        0.0027        -0.008      11

VASP's OSZICAR for Ba2SnO4, on the final 6×6×4 k-mesh:
       N       E                     dE             d eps       ncg     rms          rms(c)
DAV:   1    -0.120936649509E+03   -0.12094E+03   -0.20299E+00  6120   0.176E+01    0.181E+00
DAV:   2    -0.120917333485E+03    0.19316E-01   -0.17204E-01  6660   0.734E+00    0.111E+00
DAV:   3    -0.120918111163E+03   -0.77768E-03   -0.47083E-02  6812   0.204E+00    0.729E-01
DAV:   4    -0.120917991888E+03    0.11927E-03   -0.12845E-02  6640   0.231E+00    0.373E-01
DAV:   5    -0.120917753720E+03    0.23817E-03   -0.33694E-03  6472   0.124E+00    0.982E-02
DAV:   6    -0.120917663808E+03    0.89912E-04   -0.31864E-04  6528   0.234E-01    0.670E-02
DAV:   7    -0.120917674036E+03   -0.10228E-04   -0.45783E-05  6444   0.708E-02    0.819E-03
DAV:   8    -0.120917670959E+03    0.30773E-05   -0.42657E-06  4272   0.650E-02    0.102E-02
DAV:   9    -0.120917671057E+03   -0.98015E-07   -0.22184E-06  3800   0.323E-02
   1 F= -.12091767E+03 E0= -.12091767E+03  d E =-.269098E-17
